# The study of a defect in HSE06 for S10: K4TaNbVSbO12

Its self-consistent runs, the preliminary ones and those for corrections included. Energies and band edges depend on the cutoff and k-points, and different programs and functionals share no zero. A gap that is reported also takes in k-points off these meshes
| Program | Functional | Cutoff (eV) | Cell | Å³/atom | k-points | Energy (eV) | Band edges on its mesh (eV) | Pressure (GPa) | Largest force (eV/Å) |
| --- | --- | --- | --- | --- | --- | --- | --- | --- | --- |
| Our DFT code | r2scan+rvv10 | 500 | K12Ta3Nb3V3Sb3O36 | 12.349 | 10 | −110767.63343 | 8.1288 10.6721 | −0.201 | 0.0585 |
| Our DFT code | r2scan+rvv10 | 500 | K12Ta3Nb3V3Sb3O36 | 12.336 | 10 | −110767.63498 | 8.1425 10.6837 | −0.004 | 0.0049 |
| Our DFT code | r2scan+rvv10 | 500 | K12Ta3Nb3V3Sb3O36 | 12.336 | 42 | −110767.63618 | 8.1269 10.6838 | −0.003 | 0.0048 |
| Our DFT code | r2scan (the frozen core as stored) | 500 | K12Ta3Nb3V3Sb3O36 | 12.336 | 10 | −110806.13708 | 8.1518 10.6973 | 1.334 | 0.0578 |
| Our DFT code | r2scan (the frozen core as stored) | 500 | K12Ta3Nb3V3Sb3O36 | 12.336 | 42 | −110806.13825 | 8.1363 10.6973 | 1.334 | 0.0577 |
| Our DFT code | r2scan (the frozen core as stored) | 500 | K12Ta3Nb3V3Sb3O36 | 12.336 | 42 | −110806.13825 | 8.1363 10.6973 |  |  |
| Our DFT code | hse06 (the frozen core as stored) | 500 | K12Ta3Nb3V3Sb3O36 | 12.336 | 4 | −110589.12777 | 7.3560 11.0240 |  |  |
| Our DFT code | r2scan (the frozen core as stored) | 500 | K12Ta3Nb3V3Sb3O36 | 12.336 | 16 | −110806.13811 | 8.1298 10.6973 | 1.334 | 0.0577 |
| VASP | r2scan | 420 | K12Ta3Nb3V3Sb3O36 | 12.336 | 16 | −772.27136 |  | 2.374 | 0.6542 |
| VASP | r2scan+rvv10 | 420 | K12Ta3Nb3V3Sb3O36 | 12.336 | 16 | −761.27074 |  | 1.124 | 0.7036 |
| Our DFT code | r2scan | 500 | K12Ta3Nb3V3Sb3O36 | 12.336 | 10 | −110806.10839 | 8.1556 10.7018 | 1.401 | 0.0531 |
| Our DFT code | r2scan | 500 | K12Ta3Nb3V3Sb3O36 | 12.336 | 42 | −110806.10957 | 8.1401 10.7019 | 1.401 | 0.0530 |
| Our DFT code | r2scan | 500 | K12Ta3Nb3V3Sb3O36 | 12.336 | 10 | −110806.10839 | 8.1556 10.7018 |  |  |
| Our DFT code | r2scan | 500 | K12Ta3Nb3V3Sb3O36 | 12.336 | 13 | −110806.10937 | 8.1274 10.7019 |  |  |

Its other runs
| Program | Run | Functional | Cutoff or basis | Atoms | k-mesh | Charge | Energy (eV) | Levels round the gap (eV) |
| --- | --- | --- | --- | --- | --- | --- | --- | --- |
| VASP | supercell | pbesol | 300 eV | 120 | one point |  | −896.13781 | 1.040 1.167 3.399 3.410 |
| VASP | supercell | pbesol | 300 eV | 119 | one point | +2 | −892.01800 | 1.045 1.143 3.308 3.369 |
| VASP | supercell | pbesol | 300 eV | 119 | one point | +2 | −892.45431 | 1.021 1.109 3.305 3.367 |
| VASP | supercell | pbesol | 300 eV | 119 | one point | +2 | −893.87400 | 0.990 1.069 2.791 2.808 |
| VASP | supercell | pbesol | 300 eV | 119 | one point |  | −887.99959 | 1.116 3.058 3.069 3.430 |
| VASP | supercell | pbesol | 300 eV | 119 | one point |  | −888.27438 | 2.767 2.864 3.358 3.376; 1.076 1.110 3.313 3.379 |
| VASP | supercell | pbesol | 300 eV | 119 | one point | -2 | −881.60315 | 3.302 3.322 3.453 3.478 |
| VASP | supercell | pbesol | 300 eV | 119 | one point | -1 | −884.97975 | 2.930 3.117 3.388 3.406; 1.150 3.276 3.396 3.435 |
| VASP | supercell | pbesol | 300 eV | 119 | one point | -1 | −884.98257 | 2.918 3.098 3.363 3.417; 1.160 3.272 3.392 3.431 |
| VASP | supercell | pbesol | 300 eV | 119 | one point | -1 | −885.09145 | 2.817 3.054 3.319 3.430; 1.112 1.338 3.346 3.432 |
| VASP | supercell | pbesol | 300 eV | 119 | one point | +1 | −891.17741 | 1.088 2.638 2.944 3.362; 0.998 1.092 3.071 3.193 |
| VASP | supercell | pbesol | 300 eV | 119 | one point | +1 | −891.18502 | 1.086 2.638 2.943 3.378; 0.999 1.091 3.069 3.191 |
| VASP | supercell | r2scan+rvv10 | 420 eV | 120 | one point |  | −1522.67524 | 0.487 0.618 3.198 3.206 |
| VASP | supercell | r2scan+rvv10 | 420 eV | 119 | one point | +2 | −1518.83150 | 0.444 0.536 2.521 2.559 |
| VASP | supercell | r2scan+rvv10 | 420 eV | 119 | one point |  | −1513.99904 | 2.219 2.411 3.054 3.101; 0.532 0.562 3.173 3.272 |
| VASP | supercell | r2scan+rvv10 | 420 eV | 119 | one point | -1 | −1511.05624 | 2.421 2.561 3.181 3.287; 0.660 2.783 3.186 3.277 |
| VASP | supercell | r2scan+rvv10 | 420 eV | 119 | one point | +1 | −1516.60381 | 0.547 2.005 2.727 3.023; 0.460 0.551 2.881 3.052 |
| VASP | supercell distorted for a carrier | pbesol | 300 eV | 119 | one point | +2 | −893.57414 | 1.074 1.128 2.141 2.381 |
| VASP | supercell distorted for a carrier | pbesol | 300 eV | 119 | one point | +2 | −893.44160 | 1.088 1.154 1.952 2.326 |
| VASP | supercell distorted for a carrier | pbesol | 300 eV | 119 | one point | +2 | −893.42913 | 1.091 1.156 1.939 2.338 |
| VASP | supercell distorted for a carrier | r2scan+rvv10 | 420 eV | 119 | one point | +2 | −1518.28669 | 0.580 0.634 1.540 1.909 |
| VASP | supercell distorted for a carrier | r2scan+rvv10 | 420 eV | 119 | one point | +2 | −1518.37467 | 0.566 0.609 1.623 1.935 |
| VASP | supercell | pbesol | 300 eV | 119 | one point | +2 | −893.87581 | 0.991 1.071 2.787 2.803 |
| VASP | supercell | pbesol | 300 eV | 119 | one point | +2 | −893.87588 | 0.994 1.069 2.799 2.834 |
| VASP | supercell | hse06 | 420 eV | 119 | one point | +2 | −1043.16133 | −0.301 −0.197 2.804 2.899 |
| VASP | supercell | hse06 | 420 eV | 120 | one point |  | −1047.86348 | −0.254 −0.119 3.518 3.521 |
| VASP | supercell | hse06 | 420 eV | 119 | one point | +1 | −1041.32901 | −0.189 0.865 3.114 3.261; −0.257 −0.175 3.185 3.242 |
| VASP | supercell | hse06 | 420 eV | 119 | one point |  | −1038.86087 | 0.986 1.478 3.391 3.499; −0.161 −0.119 3.440 3.541 |
| VASP | supercell | hse06 | 420 eV | 119 | one point | -1 | −1036.18293 | 1.737 1.863 3.426 3.512; −0.000 1.697 3.473 3.494 |
| VASP | supercell | hse06 | 420 eV | 119 | one point | +1 | −1041.23869 | −0.065 0.884 3.215 3.381; −0.197 −0.089 3.304 3.344 |
